# Excerpts of the DFT runs: TiBe2Se3O10

Calculated with VASP (r²SCAN+rVV10).

The nominal charges in TiBe2Se3O10 are Ti +4, Be +2, Se +4 and O -2.

VASP, the last line of OSZICAR for every state that had DFT:
polymorph S1, state S1, 16 atoms: 1 F= -.15273694E+03 E0= -.15273694E+03  d E =-.453064E-48
    E0 / atoms = -152.73694 / 16 = -9.54606 eV
polymorph S2, state S2, 16 atoms: 1 F= -.15269507E+03 E0= -.15269507E+03  d E =-.289993E-21
    E0 / atoms = -152.69507 / 16 = -9.54344 eV
polymorph S3, state S3, 16 atoms: 1 F= -.15265303E+03 E0= -.15265303E+03  d E =-.512784E-46
    E0 / atoms = -152.65303 / 16 = -9.54081 eV
polymorph S5, state S5, 32 atoms: 1 F= -.30523306E+03 E0= -.30523306E+03  d E =-.653763E-24
    E0 / atoms = -305.23306 / 32 = -9.53853 eV
polymorph S6, state S6, 16 atoms: 1 F= -.15261376E+03 E0= -.15261376E+03  d E =-.469436E-54
    E0 / atoms = -152.61376 / 16 = -9.53836 eV
polymorph S12, state S12, 16 atoms: 1 F= -.15260688E+03 E0= -.15260688E+03  d E =-.130719E-39
    E0 / atoms = -152.60688 / 16 = -9.53793 eV
polymorph S4, state S4, 16 atoms: 1 F= -.15259359E+03 E0= -.15259359E+03  d E =-.111486E-36
    E0 / atoms = -152.59359 / 16 = -9.53710 eV
polymorph S13, state S13, 32 atoms: 1 F= -.30518063E+03 E0= -.30518063E+03  d E =-.141909E-38
    E0 / atoms = -305.18063 / 32 = -9.53689 eV
polymorph S9, state S9, 32 atoms: 1 F= -.30517027E+03 E0= -.30517027E+03  d E =-.601401E-12
    E0 / atoms = -305.17027 / 32 = -9.53657 eV
polymorph S8, state S8, 48 atoms: 1 F= -.45775051E+03 E0= -.45775051E+03  d E =-.236629E-11
    E0 / atoms = -457.75051 / 48 = -9.53647 eV
polymorph S15, state S15, 64 atoms: 1 F= -.61030853E+03 E0= -.61030853E+03  d E =-.169221E-19
    E0 / atoms = -610.30853 / 64 = -9.53607 eV
polymorph S7, state S7, 32 atoms: 1 F= -.30515063E+03 E0= -.30515063E+03  d E =-.997589E-12
    E0 / atoms = -305.15063 / 32 = -9.53596 eV
polymorph S424, state S424, 16 atoms: 1 F= -.15225461E+03 E0= -.15225461E+03  d E =-.163546E-20
    E0 / atoms = -152.25461 / 16 = -9.51591 eV

VASP's OSZICAR for state S1:
       N       E                     dE             d eps       ncg     rms          rms(c)
DAV:   1    -0.153126491733E+03   -0.15313E+03   -0.30457E+00 10608   0.268E+01    0.370E+00
DAV:   2    -0.152818436370E+03    0.30806E+00   -0.88645E-01 12768   0.191E+01    0.233E+00
DAV:   3    -0.152739128163E+03    0.79308E-01   -0.14147E-01 12308   0.768E+00    0.563E-01
DAV:   4    -0.152737000672E+03    0.21275E-02   -0.29629E-02 13024   0.185E+00    0.226E-01
DAV:   5    -0.152736880104E+03    0.12057E-03   -0.30938E-03 12040   0.638E-01    0.115E-01
DAV:   6    -0.152736905040E+03   -0.24936E-04   -0.80167E-04 13408   0.298E-01    0.321E-02
DAV:   7    -0.152736920414E+03   -0.15374E-04   -0.95749E-05 11632   0.100E-01    0.162E-02
DAV:   8    -0.152736933254E+03   -0.12840E-04   -0.21338E-05  8448   0.446E-02    0.680E-03
DAV:   9    -0.152736935943E+03   -0.26884E-05   -0.45482E-06  5104   0.384E-02
   1 F= -.15273694E+03 E0= -.15273694E+03  d E =-.453064E-48

VASP's OUTCAR for state S1, positions and forces, with the atoms in the order Be Be O O O O O O O O O O Ti Se Se Se:
 POSITION                                       TOTAL-FORCE (eV/Angst)
 -----------------------------------------------------------------------------------
      6.16265      6.50869      4.31534         0.000906      0.001374     -0.001377
      4.74913      2.62869      4.07034         0.000351      0.002893      0.000021
      5.72765      9.36458      6.72479        -0.006047     -0.005939     -0.004078
      1.49050      2.83241      5.17678         0.005027     -0.007409      0.010190
      4.01167      4.05914      4.44196        -0.009468      0.008902      0.003114
      5.48193      5.79418      3.02634        -0.004581     -0.011679     -0.000424
      5.74226      8.13328      4.44707        -0.008992      0.006601      0.003032
      4.33511      1.00169      0.79117         0.006281      0.008845      0.003307
      5.16815      2.73802      2.54699         0.010684     -0.006078     -0.006260
      5.72890      5.77556      5.65990        -0.001987     -0.008278     -0.000291
      3.22735      6.51838      4.03724         0.006593     -0.004054     -0.010833
      2.01257      2.47075      0.34092        -0.010724     -0.003120      0.007501
      4.92242      4.39852      6.26695         0.000249      0.007102      0.002421
      3.90835      5.24387      3.13212         0.002628      0.007840      0.003735
      1.27464      1.51930      1.56895        -0.001061     -0.000726     -0.004665
      4.68633      8.40236      5.84893         0.010141      0.003725     -0.005393
 -----------------------------------------------------------------------------------
    total drift:                                0.001756     -0.002088     -0.001208
